# Thermal expansion and heat capacity: VXe2Se3N, polymorph S223

The nominal charges in VXe2Se3N are V +5, Xe +2, Se -2 and N -3.

Thermal expansion and heat capacity of polymorph S223, from harmonic phonons in the learned potential
| T (K) | Heat capacity at a fixed cell (J/(K mol of atoms)) | Vibrational entropy (J/(K mol of atoms)) |
| --- | --- | --- |
| 50 | 13.43 | 14.76 |
| 100 | 18.54 | 25.85 |
| 150 | 21.00 | 33.89 |
| 200 | 22.23 | 40.12 |
| 250 | 22.90 | 45.16 |
| 300 | 23.30 | 49.37 |
| 350 | 23.55 | 52.99 |
| 400 | 23.73 | 56.14 |
| 450 | 23.85 | 58.95 |
| 500 | 23.95 | 61.46 |
| 600 | 24.10 | 65.85 |
| 700 | 24.22 | 69.57 |
| 800 | 24.31 | 72.81 |
| 900 | 24.39 | 75.68 |
| 1000 | 24.45 | 78.25 |

Limits and warnings
Polymorph S223's thermal expansion couldn't be calculated. To first order, warming to 300 K would strain it by 4.9% in the mean and 134.6% along one direction, and that theory is used only up to 1.7% and 3%. On the 12×8×4 mesh that gives the expansion, which can miss softer modes between its points, its lowest interpolated branch reaches 0.10i THz, and so soft a branch can make the strains from warming far too large.
For these phonons DFT's structure of S223 was relaxed afresh in the learned potential, which changed it by 4.8% in volume and up to 0.86 Å in an atom's place. The phonons are those of the result, which can differ from the search's structure too.
With the force constants interpolated between the supercell's own wave vectors, S223 has imaginary modes down to 0.10i THz, which are left out of any sum that meets them. At q = (1/2, 0, 0) in the conventional cell's reciprocal axes, interpolation gives 0.10i THz, and a supercell that holds that wave vector gives 0.10i THz. So the potential has a weak instability there, and values that hang on the lowest modes are unsure.
The potential has no spins, so magnetic order, its heat capacity and its coupling to the lattice are left out.
In S223 101% of the rms force at 100 K isn't harmonic, so its values at that temperature and above are rough.
No separate long-range electric term is added to the phonons, so the splitting of longitudinal from transverse optical modes is missing at Γ and rough near it.
Values above room temperature assume that the phase survives. The electrons' heat capacity is left out.

Wall time and hardware
The relaxation and the phonons at rest, under strain and at each volume, with their tests, in the learned potential, for S223 (56 atoms in the cell): 99 s on one H100 and 20 CPU cores, both shared with up to five other calculations.
